# A comparison of methods: K2Ca2Ge3F18

The nominal charges in K2Ca2Ge3F18 are K +1, Ca +2, Ge +4 and F -1.

VASP's OUTCAR for polymorph F3-1, relaxed in r2SCAN+D3(BJ)
  FREE ENERGIE OF THE ION-ELECTRON SYSTEM (eV)
  ---------------------------------------------------
  free  energy   TOTEN  =      -438.99340337 eV
  energy  without entropy=     -438.99340337  energy(sigma->0) =     -438.99340337
 Edisp (eV)   -2.64773
  in kB      -3.58937    -3.57145    -3.63483     0.00000     0.00000    -0.02905
  external pressure =       -3.60 kB  Pullay stress =        0.00 kB
 VOLUME and BASIS-vectors are now :
 -----------------------------------------------------------------------------
  energy-cutoff  :      600.00
  volume of cell :      696.93
      direct lattice vectors                 reciprocal lattice vectors
     4.839525453  0.000000000 -0.000116491     0.206631318  0.000000000 -0.021265821
    -0.000000000  9.231718120  0.000000000    -0.000000000  0.108322198  0.000000000
     1.605421334  0.000000000 15.599224760     0.000001543  0.000000000  0.064105591
  length of vectors
     4.839525455  9.231718120 15.681619520     0.207722740  0.108322198  0.064105591

VASP's OUTCAR for polymorph F3-1, relaxed in r2SCAN+D4
  FREE ENERGIE OF THE ION-ELECTRON SYSTEM (eV)
  ---------------------------------------------------
  free  energy   TOTEN  =      -438.44593740 eV
  energy  without entropy=     -438.44593740  energy(sigma->0) =     -438.44593740
  Edisp (eV):   -2.08911
  in kB      -3.77743    -3.92875    -3.92868     0.00000     0.00000    -0.02033
  external pressure =       -3.88 kB  Pullay stress =        0.00 kB
 VOLUME and BASIS-vectors are now :
 -----------------------------------------------------------------------------
  energy-cutoff  :      600.00
  volume of cell :      699.80
      direct lattice vectors                 reciprocal lattice vectors
     4.842724260 -0.000000000  0.000974944     0.206499625  0.000000000 -0.021277828
     0.000000000  9.248559299  0.000000000     0.000000000  0.108124949  0.000000000
     1.610000173 -0.000000000 15.624923358    -0.000012885  0.000000000  0.064001642
  length of vectors
     4.842724358  9.248559299 15.707651973     0.207592970  0.108124949  0.064001643

VASP's OUTCAR for polymorph F3-1, relaxed in r2SCAN+rVV10
  FREE ENERGIE OF THE ION-ELECTRON SYSTEM (eV)
  ---------------------------------------------------
  free  energy   TOTEN  =      -422.45521150 eV
  energy  without entropy=     -422.45521150  energy(sigma->0) =     -422.45521150
  in kB      -4.26508    -4.19686    -4.05268     0.00000     0.00000    -0.03501
  external pressure =       -4.17 kB  Pullay stress =        0.00 kB
 VOLUME and BASIS-vectors are now :
 -----------------------------------------------------------------------------
  energy-cutoff  :      600.00
  volume of cell :      693.25
      direct lattice vectors                 reciprocal lattice vectors
     4.831688569  0.000000000 -0.002820646     0.206954620  0.000000000 -0.021175313
     0.000000000  9.208738390  0.000000000    -0.000000000  0.108592508  0.000000000
     1.594106107  0.000000000 15.579822972     0.000037468 -0.000000000  0.064181748
  length of vectors
     4.831689392  9.208738390 15.661164009     0.208035114  0.108592508  0.064181759

VASP's OUTCAR for polymorph F2, relaxed in r2SCAN+D3(BJ)
  FREE ENERGIE OF THE ION-ELECTRON SYSTEM (eV)
  ---------------------------------------------------
  free  energy   TOTEN  =      -438.44204386 eV
  energy  without entropy=     -438.44204386  energy(sigma->0) =     -438.44204386
 Edisp (eV)   -2.62658
  in kB      -2.92398    -2.93111    -2.89004     0.00000     0.00000    -0.01911
  external pressure =       -2.92 kB  Pullay stress =        0.00 kB
 VOLUME and BASIS-vectors are now :
 -----------------------------------------------------------------------------
  energy-cutoff  :      600.00
  volume of cell :      704.04
      direct lattice vectors                 reciprocal lattice vectors
     4.919303182  0.000000000 -0.004733513     0.203259575  0.000000000 -0.022081897
    -0.000000000  9.637572707  0.000000000    -0.000000000  0.103760566  0.000000000
     1.613117909  0.000000000 14.848437421     0.000064797  0.000000000  0.067340114
  length of vectors
     4.919305459  9.637572707 14.935804070     0.204455533  0.103760566  0.067340146

VASP's OUTCAR for polymorph F2, relaxed in r2SCAN+D4
  FREE ENERGIE OF THE ION-ELECTRON SYSTEM (eV)
  ---------------------------------------------------
  free  energy   TOTEN  =      -437.90019368 eV
  energy  without entropy=     -437.90019368  energy(sigma->0) =     -437.90019368
  Edisp (eV):   -2.07932
  in kB      -3.37281    -3.51867    -3.44397     0.00000     0.00000    -0.03882
  external pressure =       -3.45 kB  Pullay stress =        0.00 kB
 VOLUME and BASIS-vectors are now :
 -----------------------------------------------------------------------------
  energy-cutoff  :      600.00
  volume of cell :      705.55
      direct lattice vectors                 reciprocal lattice vectors
     4.917902115  0.000000000 -0.003959944     0.203320956  0.000000000 -0.022080634
    -0.000000000  9.646558038  0.000000000    -0.000000000  0.103663918  0.000000000
     1.614983836  0.000000000 14.870952138     0.000054142  0.000000000  0.067239310
  length of vectors
     4.917903710  9.646558038 14.958388626     0.204516419  0.103663918  0.067239332

VASP's OUTCAR for polymorph F2, relaxed in r2SCAN+rVV10
  FREE ENERGIE OF THE ION-ELECTRON SYSTEM (eV)
  ---------------------------------------------------
  free  energy   TOTEN  =      -421.88712836 eV
  energy  without entropy=     -421.88712836  energy(sigma->0) =     -421.88712836
  in kB      -3.62870    -3.79434    -3.92501     0.00000     0.00000    -0.04855
  external pressure =       -3.78 kB  Pullay stress =        0.00 kB
 VOLUME and BASIS-vectors are now :
 -----------------------------------------------------------------------------
  energy-cutoff  :      600.00
  volume of cell :      699.02
      direct lattice vectors                 reciprocal lattice vectors
     4.908210863  0.000000000  0.002247288     0.203750433 -0.000000000 -0.022289399
     0.000000000  9.636016141 -0.000000000     0.000000000  0.103777327  0.000000000
     1.616936373  0.000000000 14.780635413    -0.000030979  0.000000000  0.067659479
  length of vectors
     4.908211377  9.636016141 14.868815233     0.204965989  0.103777327  0.067659486

VASP's OUTCAR for polymorph S55, relaxed in r2SCAN+D3(BJ)
  FREE ENERGIE OF THE ION-ELECTRON SYSTEM (eV)
  ---------------------------------------------------
  free  energy   TOTEN  =      -438.18791132 eV
  energy  without entropy=     -438.18791132  energy(sigma->0) =     -438.18791132
 Edisp (eV)   -2.62962
  in kB      -2.87973    -2.86141    -2.82923    -0.00775    -0.03328     0.02412
  external pressure =       -2.86 kB  Pullay stress =        0.00 kB
 VOLUME and BASIS-vectors are now :
 -----------------------------------------------------------------------------
  energy-cutoff  :      600.00
  volume of cell :      701.44
      direct lattice vectors                 reciprocal lattice vectors
     9.660429143 -0.023432408  0.014676500     0.103507375  0.037128973  0.064345134
    -3.253427336  9.098739412 -0.016677691     0.000174800  0.110079088  0.060694154
    -3.387635098 -4.398763249  7.987655739    -0.000189819  0.000161617  0.125201675
  length of vectors
     9.660468710  9.662925357  9.727683891     0.127407353  0.125702890  0.125201923

VASP's OUTCAR for polymorph S55, relaxed in r2SCAN+D4
  FREE ENERGIE OF THE ION-ELECTRON SYSTEM (eV)
  ---------------------------------------------------
  free  energy   TOTEN  =      -437.64627004 eV
  energy  without entropy=     -437.64627004  energy(sigma->0) =     -437.64627004
  Edisp (eV):   -2.07094
  in kB      -3.40514    -3.46923    -3.48529    -0.02773     0.00742    -0.05482
  external pressure =       -3.45 kB  Pullay stress =        0.00 kB
 VOLUME and BASIS-vectors are now :
 -----------------------------------------------------------------------------
  energy-cutoff  :      600.00
  volume of cell :      706.67
      direct lattice vectors                 reciprocal lattice vectors
     9.696780899 -0.063836133  0.026946764     0.103196725  0.037635130  0.064068801
    -3.303674575  9.117427824 -0.034450272     0.000556296  0.110110859  0.060666819
    -3.371870825 -4.399027407  8.015195954    -0.000344552  0.000346742  0.124808370
  length of vectors
     9.697028462  9.697574060  9.744963887     0.127164376  0.125718629  0.124809327

VASP's OUTCAR for polymorph S55, relaxed in r2SCAN+rVV10
  FREE ENERGIE OF THE ION-ELECTRON SYSTEM (eV)
  ---------------------------------------------------
  free  energy   TOTEN  =      -421.63389131 eV
  energy  without entropy=     -421.63389131  energy(sigma->0) =     -421.63389131
  in kB      -3.03371    -3.04947    -3.09112     0.03813    -0.03179    -0.04513
  external pressure =       -3.06 kB  Pullay stress =        0.00 kB
 VOLUME and BASIS-vectors are now :
 -----------------------------------------------------------------------------
  energy-cutoff  :      600.00
  volume of cell :      690.45
      direct lattice vectors                 reciprocal lattice vectors
     9.593986730  0.001200867 -0.000831067     0.104232925  0.037013153  0.064677736
    -3.210245789  9.043676003 -0.001880956    -0.000008579  0.110584095  0.060751577
    -3.385798291 -4.372560491  7.958749768     0.000010882  0.000030000  0.125668987
  length of vectors
     9.593986841  9.596549234  9.691471157     0.128131517  0.126172883  0.125668991

VASP's OUTCAR for polymorph S49, relaxed in r2SCAN+D3(BJ)
  FREE ENERGIE OF THE ION-ELECTRON SYSTEM (eV)
  ---------------------------------------------------
  free  energy   TOTEN  =      -438.18694213 eV
  energy  without entropy=     -438.18694213  energy(sigma->0) =     -438.18694213
 Edisp (eV)   -2.62141
  in kB      -4.85582    -4.85111    -4.85101     0.01788     0.02718    -0.04207
  external pressure =       -4.85 kB  Pullay stress =        0.00 kB
 VOLUME and BASIS-vectors are now :
 -----------------------------------------------------------------------------
  energy-cutoff  :      600.00
  volume of cell :      703.57
      direct lattice vectors                 reciprocal lattice vectors
     9.674908959  0.001786792  0.003871534     0.103327510  0.038168627  0.063940860
    -3.350591649  9.077649172 -0.004271304    -0.000044717  0.110172829  0.060899187
    -3.320945110 -4.429294815  8.010606819    -0.000049962  0.000040298  0.124836057
  length of vectors
     9.674909898  9.676269794  9.737409850     0.127365034  0.125883936  0.124836074

VASP's OUTCAR for polymorph S49, relaxed in r2SCAN+D4
  FREE ENERGIE OF THE ION-ELECTRON SYSTEM (eV)
  ---------------------------------------------------
  free  energy   TOTEN  =      -437.64205857 eV
  energy  without entropy=     -437.64205857  energy(sigma->0) =     -437.64205857
  Edisp (eV):   -2.06961
  in kB      -4.70242    -4.58771    -4.82440     0.08892    -0.03021    -0.00983
  external pressure =       -4.70 kB  Pullay stress =        0.00 kB
 VOLUME and BASIS-vectors are now :
 -----------------------------------------------------------------------------
  energy-cutoff  :      600.00
  volume of cell :      707.11
      direct lattice vectors                 reciprocal lattice vectors
     9.698067454 -0.008544850  0.009685200     0.103083306  0.038259227  0.063815679
    -3.368308881  9.093405934 -0.010816530     0.000036174  0.110055607  0.060875770
    -3.319340459 -4.435698124  8.021147393    -0.000124420  0.000102214  0.124675479
  length of vectors
     9.698076055  9.697198214  9.748448309     0.127131338  0.125770017  0.124675583

VASP's OUTCAR for polymorph S49, relaxed in r2SCAN+rVV10
  FREE ENERGIE OF THE ION-ELECTRON SYSTEM (eV)
  ---------------------------------------------------
  free  energy   TOTEN  =      -421.62532035 eV
  energy  without entropy=     -421.62532035  energy(sigma->0) =     -421.62532035
  in kB      -5.08263    -5.03363    -5.34565     0.15208     0.03990    -0.06739
  external pressure =       -5.15 kB  Pullay stress =        0.00 kB
 VOLUME and BASIS-vectors are now :
 -----------------------------------------------------------------------------
  energy-cutoff  :      600.00
  volume of cell :      695.54
      direct lattice vectors                 reciprocal lattice vectors
     9.713712776 -0.008148774 -0.019254426     0.103108490  0.039328674  0.064700847
    -3.472594994  9.071958121  0.019566044     0.000215197  0.110178579  0.061935886
    -3.264015566 -4.432103310  7.895668924     0.000250908 -0.000177123  0.126656012
  length of vectors
     9.713735277  9.713893297  9.624911694     0.127923043  0.126393906  0.126656384

VASP's OUTCAR for polymorph S60, relaxed in r2SCAN+D3(BJ)
  FREE ENERGIE OF THE ION-ELECTRON SYSTEM (eV)
  ---------------------------------------------------
  free  energy   TOTEN  =      -438.04551662 eV
  energy  without entropy=     -438.04551662  energy(sigma->0) =     -438.04551662
 Edisp (eV)   -2.53990
  in kB      -3.30368    -3.31423    -3.25519    -0.01552    -0.01875     0.02012
  external pressure =       -3.29 kB  Pullay stress =        0.00 kB
 VOLUME and BASIS-vectors are now :
 -----------------------------------------------------------------------------
  energy-cutoff  :      600.00
  volume of cell :      725.76
      direct lattice vectors                 reciprocal lattice vectors
     9.720297799 -0.004044942  0.001449597     0.102882618  0.034580730  0.062217289
    -3.125039973  9.299220329 -0.000989014     0.000035602  0.107554390  0.061389067
    -3.315916280 -4.582221173  8.030030084    -0.000018568  0.000007004  0.124528864
  length of vectors
     9.720298749  9.810268831  9.822089126     0.125106559  0.123840889  0.124528866

VASP's OUTCAR for polymorph S60, relaxed in r2SCAN+D4
  FREE ENERGIE OF THE ION-ELECTRON SYSTEM (eV)
  ---------------------------------------------------
  free  energy   TOTEN  =      -437.52876638 eV
  energy  without entropy=     -437.52876638  energy(sigma->0) =     -437.52876638
  Edisp (eV):   -2.01067
  in kB      -2.19159    -2.29917    -2.24298    -0.04421     0.01662     0.05466
  external pressure =       -2.24 kB  Pullay stress =        0.00 kB
 VOLUME and BASIS-vectors are now :
 -----------------------------------------------------------------------------
  energy-cutoff  :      600.00
  volume of cell :      730.67
      direct lattice vectors                 reciprocal lattice vectors
     9.749263761 -0.005635273  0.008110993     0.102540117  0.034426708  0.062058967
    -3.130815111  9.315857592  0.005153820     0.000010939  0.107313550  0.061409918
    -3.321345674 -4.600508136  8.039958546    -0.000103453 -0.000103522  0.124276778
  length of vectors
     9.749268764  9.827880366  9.840576488     0.124703605  0.123642129  0.124276864

VASP's OUTCAR for polymorph S60, relaxed in r2SCAN+rVV10
  FREE ENERGIE OF THE ION-ELECTRON SYSTEM (eV)
  ---------------------------------------------------
  free  energy   TOTEN  =      -421.42119412 eV
  energy  without entropy=     -421.42119412  energy(sigma->0) =     -421.42119412
  in kB      -0.50708    -0.42093    -0.25626     0.10798     0.12724    -0.08084
  external pressure =       -0.39 kB  Pullay stress =        0.00 kB
 VOLUME and BASIS-vectors are now :
 -----------------------------------------------------------------------------
  energy-cutoff  :      600.00
  volume of cell :      713.82
      direct lattice vectors                 reciprocal lattice vectors
     9.656744315  0.010996151 -0.045229366     0.103807117  0.034632330  0.062340218
    -3.100758225  9.254302297  0.022180263     0.000166557  0.107965514  0.061809583
    -3.276437804 -4.572675064  7.996121398     0.000586714 -0.000103588  0.125241802
  length of vectors
     9.656856496  9.759984864  9.776623105     0.125942918  0.124406609  0.125243219

VASP's OUTCAR for polymorph S69, relaxed in r2SCAN+D3(BJ)
  FREE ENERGIE OF THE ION-ELECTRON SYSTEM (eV)
  ---------------------------------------------------
  free  energy   TOTEN  =      -438.07636263 eV
  energy  without entropy=     -438.07636263  energy(sigma->0) =     -438.07636263
 Edisp (eV)   -2.58114
  in kB      -1.69157    -1.67093    -1.67013     0.04093    -0.04042    -0.00135
  external pressure =       -1.68 kB  Pullay stress =        0.00 kB
 VOLUME and BASIS-vectors are now :
 -----------------------------------------------------------------------------
  energy-cutoff  :      600.00
  volume of cell :      714.36
      direct lattice vectors                 reciprocal lattice vectors
     9.690366902  0.002540656 -0.006487944     0.103228008  0.034706771  0.062493019
    -3.098550454  9.231789941 -0.008775809     0.000013108  0.108384713  0.062021669
    -3.300846129 -4.573002327  7.992155357     0.000083814  0.000147187  0.125241527
  length of vectors
     9.690369407  9.737917510  9.781742315     0.125562570  0.124875673  0.125241642

VASP's OUTCAR for polymorph S69, relaxed in r2SCAN+D4
  FREE ENERGIE OF THE ION-ELECTRON SYSTEM (eV)
  ---------------------------------------------------
  free  energy   TOTEN  =      -437.54868606 eV
  energy  without entropy=     -437.54868606  energy(sigma->0) =     -437.54868606
  Edisp (eV):   -2.04333
  in kB      -2.83721    -2.87908    -2.84751     0.02889    -0.05671    -0.03065
  external pressure =       -2.85 kB  Pullay stress =        0.00 kB
 VOLUME and BASIS-vectors are now :
 -----------------------------------------------------------------------------
  energy-cutoff  :      600.00
  volume of cell :      717.49
      direct lattice vectors                 reciprocal lattice vectors
     9.707115352  0.003870284 -0.010303179     0.103069686  0.034678714  0.062461553
    -3.102641234  9.242860049 -0.011883212     0.000022620  0.108278904  0.061984771
    -3.310313310 -4.582876047  8.006864693     0.000132663  0.000205324  0.125065200
  length of vectors
     9.707121592  9.749717213  9.801571776     0.125409007  0.124765514  0.125065438

VASP's OUTCAR for polymorph S69, relaxed in r2SCAN+rVV10
  FREE ENERGIE OF THE ION-ELECTRON SYSTEM (eV)
  ---------------------------------------------------
  free  energy   TOTEN  =      -421.48017460 eV
  energy  without entropy=     -421.48017460  energy(sigma->0) =     -421.48017460
  in kB      -4.16882    -4.17718    -4.14212    -0.02043     0.00713    -0.04610
  external pressure =       -4.16 kB  Pullay stress =        0.00 kB
 VOLUME and BASIS-vectors are now :
 -----------------------------------------------------------------------------
  energy-cutoff  :      600.00
  volume of cell :      705.99
      direct lattice vectors                 reciprocal lattice vectors
     9.644400983 -0.009677146 -0.034522186     0.103946190  0.034912660  0.062594147
    -3.077160322  9.206447201 -0.024961922     0.000335379  0.108902898  0.063166816
    -3.255569273 -4.620665092  7.983553670     0.000450529  0.000491471  0.125725672
  length of vectors
     9.644467624  9.707121551  9.781942873     0.126260570  0.125896784  0.125727440

VASP's OUTCAR for polymorph S91, relaxed in r2SCAN+D3(BJ)
  FREE ENERGIE OF THE ION-ELECTRON SYSTEM (eV)
  ---------------------------------------------------
  free  energy   TOTEN  =      -437.99778328 eV
  energy  without entropy=     -437.99778328  energy(sigma->0) =     -437.99778328
 Edisp (eV)   -2.54221
  in kB      -4.02232    -3.99487    -4.11393    -0.04081     0.00747     0.02754
  external pressure =       -4.04 kB  Pullay stress =        0.00 kB
 VOLUME and BASIS-vectors are now :
 -----------------------------------------------------------------------------
  energy-cutoff  :      600.00
  volume of cell :      724.69
      direct lattice vectors                 reciprocal lattice vectors
     9.547795571 -0.004413878  0.006389601     0.104713313  0.036898741  0.059715429
    -3.275696962  9.302921823 -0.004304162     0.000008506  0.107524590  0.061567054
    -3.006829972 -4.671623817  8.159234227    -0.000081998  0.000027826  0.122546235
  length of vectors
     9.547798729  9.862786805  9.871078904     0.126064775  0.123903348  0.122546266

VASP's OUTCAR for polymorph S91, relaxed in r2SCAN+D4
  FREE ENERGIE OF THE ION-ELECTRON SYSTEM (eV)
  ---------------------------------------------------
  free  energy   TOTEN  =      -437.47827416 eV
  energy  without entropy=     -437.47827416  energy(sigma->0) =     -437.47827416
  Edisp (eV):   -2.00853
  in kB      -3.70594    -3.70157    -3.75112    -0.02309     0.01542     0.00274
  external pressure =       -3.72 kB  Pullay stress =        0.00 kB
 VOLUME and BASIS-vectors are now :
 -----------------------------------------------------------------------------
  energy-cutoff  :      600.00
  volume of cell :      729.42
      direct lattice vectors                 reciprocal lattice vectors
     9.564880376  0.000732089 -0.001779483     0.104557414  0.036759369  0.059608501
    -3.277049768  9.321606485 -0.000277121     0.000003214  0.107280602  0.061412674
    -3.017866497 -4.683582682  8.181817177     0.000022741  0.000011629  0.122237282
  length of vectors
     9.564880570  9.880860424  9.898767461     0.125843862  0.123614902  0.122237284

VASP's OUTCAR for polymorph S91, relaxed in r2SCAN+rVV10
  FREE ENERGIE OF THE ION-ELECTRON SYSTEM (eV)
  ---------------------------------------------------
  free  energy   TOTEN  =      -421.37436511 eV
  energy  without entropy=     -421.37436511  energy(sigma->0) =     -421.37436511
  in kB      -3.75921    -3.82495    -3.88633     0.19536    -0.03968    -0.01426
  external pressure =       -3.82 kB  Pullay stress =        0.00 kB
 VOLUME and BASIS-vectors are now :
 -----------------------------------------------------------------------------
  energy-cutoff  :      600.00
  volume of cell :      717.29
      direct lattice vectors                 reciprocal lattice vectors
     9.509602980 -0.029347208  0.029425867     0.105085494  0.036984977  0.059949949
    -3.251309553  9.273103766 -0.021685680     0.000142692  0.108032915  0.061630095
    -3.010612942 -4.639368856  8.139434671    -0.000379527  0.000154120  0.122806123
  length of vectors
     9.509693790  9.826593384  9.840626526     0.126510260  0.124376041  0.122806806

VASP's OUTCAR for polymorph S137, relaxed in r2SCAN+D3(BJ)
  FREE ENERGIE OF THE ION-ELECTRON SYSTEM (eV)
  ---------------------------------------------------
  free  energy   TOTEN  =      -437.97226396 eV
  energy  without entropy=     -437.97226396  energy(sigma->0) =     -437.97226396
 Edisp (eV)   -2.57837
  in kB      -5.21251    -5.00140    -5.12172     0.06273    -0.10896    -0.05679
  external pressure =       -5.11 kB  Pullay stress =        0.00 kB
 VOLUME and BASIS-vectors are now :
 -----------------------------------------------------------------------------
  energy-cutoff  :      600.00
  volume of cell :      714.84
      direct lattice vectors                 reciprocal lattice vectors
     9.548929093  0.008005189 -0.003855016     0.104717171  0.037856877  0.062229084
    -3.321341312  9.199153296 -0.007227274    -0.000066886  0.108728729  0.060105567
    -3.210114019 -4.502233671  8.140800547     0.000049529  0.000114454  0.122920871
  length of vectors
     9.548933227  9.780377380  9.841116481     0.127558959  0.124236147  0.122920934

VASP's OUTCAR for polymorph S137, relaxed in r2SCAN+D4
  FREE ENERGIE OF THE ION-ELECTRON SYSTEM (eV)
  ---------------------------------------------------
  free  energy   TOTEN  =      -437.44269344 eV
  energy  without entropy=     -437.44269344  energy(sigma->0) =     -437.44269344
  Edisp (eV):   -2.03851
  in kB      -2.29810    -2.21075    -2.18286    -0.00177    -0.04648    -0.03055
  external pressure =       -2.23 kB  Pullay stress =        0.00 kB
 VOLUME and BASIS-vectors are now :
 -----------------------------------------------------------------------------
  energy-cutoff  :      600.00
  volume of cell :      717.82
      direct lattice vectors                 reciprocal lattice vectors
     9.559297373  0.012198319 -0.010504550     0.104630395  0.037787668  0.062258897
    -3.320912916  9.215331746 -0.012166449    -0.000072475  0.108568069  0.060120683
    -3.221239752 -4.518674065  8.156099298     0.000134649  0.000210619  0.122777497
  length of vectors
     9.559310928  9.795455569  9.864925575     0.127481754  0.124102890  0.122777751

VASP's OUTCAR for polymorph S137, relaxed in r2SCAN+rVV10
  FREE ENERGIE OF THE ION-ELECTRON SYSTEM (eV)
  ---------------------------------------------------
  free  energy   TOTEN  =      -421.37768867 eV
  energy  without entropy=     -421.37768867  energy(sigma->0) =     -421.37768867
  in kB      -5.03418    -4.91462    -4.68823     0.07735    -0.00910     0.05513
  external pressure =       -4.88 kB  Pullay stress =        0.00 kB
 VOLUME and BASIS-vectors are now :
 -----------------------------------------------------------------------------
  energy-cutoff  :      600.00
  volume of cell :      708.52
      direct lattice vectors                 reciprocal lattice vectors
     9.513720887 -0.034607974 -0.026508565     0.105417424  0.037812468  0.060483655
    -3.283496318  9.185396253 -0.019588433     0.000571978  0.109206653  0.062705070
    -3.000015432 -4.658969984  8.141390540     0.000344618  0.000385873  0.123176947
  length of vectors
     9.513820764  9.754652024  9.848265524     0.127282711  0.125929925  0.123178033

VASP's OUTCAR for polymorph S147, relaxed in r2SCAN+D3(BJ)
  FREE ENERGIE OF THE ION-ELECTRON SYSTEM (eV)
  ---------------------------------------------------
  free  energy   TOTEN  =      -437.90725974 eV
  energy  without entropy=     -437.90725974  energy(sigma->0) =     -437.90725974
 Edisp (eV)   -2.54914
  in kB      -4.04798    -4.07707    -4.14935     0.01791     0.03281     0.02246
  external pressure =       -4.09 kB  Pullay stress =        0.00 kB
 VOLUME and BASIS-vectors are now :
 -----------------------------------------------------------------------------
  energy-cutoff  :      600.00
  volume of cell :      723.12
      direct lattice vectors                 reciprocal lattice vectors
     9.574697940  0.000235067  0.010368968     0.104377985  0.034489369  0.058271299
    -3.035083521  9.200356372 -0.008899398    -0.000063227  0.108724674  0.055918715
    -3.186742612 -4.223293877  8.207891759    -0.000131928  0.000074314  0.121820981
  length of vectors
     9.574703557  9.688052877  9.765297065     0.124417943  0.122261856  0.121821076

VASP's OUTCAR for polymorph S147, relaxed in r2SCAN+D4
  FREE ENERGIE OF THE ION-ELECTRON SYSTEM (eV)
  ---------------------------------------------------
  free  energy   TOTEN  =      -437.38677834 eV
  energy  without entropy=     -437.38677834  energy(sigma->0) =     -437.38677834
  Edisp (eV):   -2.02043
  in kB      -5.38805    -5.40494    -5.66421     0.04573     0.02007     0.05628
  external pressure =       -5.49 kB  Pullay stress =        0.00 kB
 VOLUME and BASIS-vectors are now :
 -----------------------------------------------------------------------------
  energy-cutoff  :      600.00
  volume of cell :      726.31
      direct lattice vectors                 reciprocal lattice vectors
     9.588341638 -0.000438470  0.010960891     0.104228362  0.034448064  0.058203345
    -3.040055455  9.217043498 -0.011155802    -0.000058911  0.108542859  0.055876500
    -3.190490132 -4.232476752  8.218431267    -0.000139089  0.000101394  0.121675944
  length of vectors
     9.588347913  9.705459930  9.779350655     0.124249145  0.122080870  0.121676066

VASP's OUTCAR for polymorph S147, relaxed in r2SCAN+rVV10
  FREE ENERGIE OF THE ION-ELECTRON SYSTEM (eV)
  ---------------------------------------------------
  free  energy   TOTEN  =      -421.29600236 eV
  energy  without entropy=     -421.29600236  energy(sigma->0) =     -421.29600236
  in kB      -5.37391    -5.27786    -5.28196    -0.06333    -0.02747     0.03786
  external pressure =       -5.31 kB  Pullay stress =        0.00 kB
 VOLUME and BASIS-vectors are now :
 -----------------------------------------------------------------------------
  energy-cutoff  :      600.00
  volume of cell :      713.85
      direct lattice vectors                 reciprocal lattice vectors
     9.522900087 -0.032864226 -0.016398328     0.105231476  0.035442366  0.057569402
    -3.146380520  9.218543046  0.075930758     0.000470368  0.108173318  0.056361487
    -3.019506367 -4.214516242  8.114024430     0.000208270 -0.000940654  0.122832323
  length of vectors
     9.522970914  9.740996446  9.628964550     0.125076220  0.121976658  0.122836102

VASP's OUTCAR for K2GeF6 (P-3m1), relaxed in r2SCAN+D3(BJ)
  FREE ENERGIE OF THE ION-ELECTRON SYSTEM (eV)
  ---------------------------------------------------
  free  energy   TOTEN  =       -76.95784122 eV
  energy  without entropy=      -76.95784122  energy(sigma->0) =      -76.95784122
 Edisp (eV)   -0.56108
  in kB      -2.16997    -2.16997    -2.17149    -0.00000    -0.00000     0.00000
  external pressure =       -2.17 kB  Pullay stress =        0.00 kB
 VOLUME and BASIS-vectors are now :
 -----------------------------------------------------------------------------
  energy-cutoff  :      600.00
  volume of cell :      122.85
      direct lattice vectors                 reciprocal lattice vectors
     0.000000000  0.000000000  4.562992178    -0.000000000 -0.000000000  0.219154441
     5.575633814 -0.000000000  0.000000000     0.179351807  0.103548814 -0.000000000
    -2.787816907  4.828640525  0.000000000     0.000000000  0.207097628 -0.000000000
  length of vectors
     4.562992178  5.575633814  5.575633814     0.219154441  0.207097628  0.207097628

VASP's OUTCAR for K2GeF6 (P-3m1), relaxed in r2SCAN+D4
  FREE ENERGIE OF THE ION-ELECTRON SYSTEM (eV)
  ---------------------------------------------------
  free  energy   TOTEN  =       -76.74305111 eV
  energy  without entropy=      -76.74305111  energy(sigma->0) =      -76.74305111
  Edisp (eV):   -0.34056
  in kB      -3.10873    -3.10873    -3.12482     0.00000     0.00000     0.00000
  external pressure =       -3.11 kB  Pullay stress =        0.00 kB
 VOLUME and BASIS-vectors are now :
 -----------------------------------------------------------------------------
  energy-cutoff  :      600.00
  volume of cell :      124.27
      direct lattice vectors                 reciprocal lattice vectors
     0.000000000  0.000000000 -4.585473591     0.000000000 -0.000000000 -0.218079982
     2.796967230 -4.844489349  0.000000000     0.178765055 -0.103210052  0.000000000
    -2.796967230 -4.844489349  0.000000000    -0.178765055 -0.103210052 -0.000000000
  length of vectors
     4.585473591  5.593934460  5.593934460     0.218079982  0.206420105  0.206420105

VASP's OUTCAR for K2GeF6 (P-3m1), relaxed in r2SCAN+rVV10
  FREE ENERGIE OF THE ION-ELECTRON SYSTEM (eV)
  ---------------------------------------------------
  free  energy   TOTEN  =       -73.98292341 eV
  energy  without entropy=      -73.98292341  energy(sigma->0) =      -73.98292341
  in kB      -2.00480    -2.00480    -2.65175     0.00000    -0.00000     0.00000
  external pressure =       -2.22 kB  Pullay stress =        0.00 kB
 VOLUME and BASIS-vectors are now :
 -----------------------------------------------------------------------------
  energy-cutoff  :      600.00
  volume of cell :      121.97
      direct lattice vectors                 reciprocal lattice vectors
     0.000000000  0.000000000  4.552826576     0.000000000 -0.000000000  0.219643771
     5.561893396  0.000000000  0.000000000     0.179794888  0.103804627 -0.000000000
    -2.780946698  4.816740974  0.000000000    -0.000000000  0.207609254  0.000000000
  length of vectors
     4.552826576  5.561893396  5.561893396     0.219643771  0.207609254  0.207609254

VASP's OUTCAR for CaGeF6, relaxed in r2SCAN+D3(BJ)
  FREE ENERGIE OF THE ION-ELECTRON SYSTEM (eV)
  ---------------------------------------------------
  free  energy   TOTEN  =       -71.23359408 eV
  energy  without entropy=      -71.23359408  energy(sigma->0) =      -71.23359408
 Edisp (eV)   -0.39531
  in kB      -6.18938    -6.18938    -5.03265     0.00004    -0.00000    -0.00000
  external pressure =       -5.80 kB  Pullay stress =        0.00 kB
 VOLUME and BASIS-vectors are now :
 -----------------------------------------------------------------------------
  energy-cutoff  :      600.00
  volume of cell :      110.38
      direct lattice vectors                 reciprocal lattice vectors
    -2.598038674  4.499934984 -0.000000000    -0.192452870  0.111112716  0.070607770
     2.598038674  4.499934984 -0.000000000     0.192452870  0.111112716 -0.141215540
    -2.598038674 -1.499978328 -4.720915732    -0.000000000 -0.000000000 -0.211823311
  length of vectors
     5.196077349  5.196077349  5.593459152     0.233172898  0.263298257  0.211823311

VASP's OUTCAR for CaGeF6, relaxed in r2SCAN+D4
  FREE ENERGIE OF THE ION-ELECTRON SYSTEM (eV)
  ---------------------------------------------------
  free  energy   TOTEN  =       -71.20134745 eV
  energy  without entropy=      -71.20134745  energy(sigma->0) =      -71.20134745
  Edisp (eV):   -0.36449
  in kB      -4.66420    -4.66420    -4.63756     0.00004    -0.00000    -0.00000
  external pressure =       -4.66 kB  Pullay stress =        0.00 kB
 VOLUME and BASIS-vectors are now :
 -----------------------------------------------------------------------------
  energy-cutoff  :      600.00
  volume of cell :      109.90
      direct lattice vectors                 reciprocal lattice vectors
    -5.178484334  0.000000000 -0.000000000    -0.193106696 -0.111490203  0.140873704
     2.589242167 -4.484698986  0.000000000    -0.000000000 -0.222980406  0.070436852
     2.589242167  1.494899662  4.732371266    -0.000000000 -0.000000000  0.211310555
  length of vectors
     5.178484334  5.178484334  5.597699331     0.263753032  0.233840996  0.211310555

VASP's OUTCAR for CaGeF6, relaxed in r2SCAN+rVV10
  FREE ENERGIE OF THE ION-ELECTRON SYSTEM (eV)
  ---------------------------------------------------
  free  energy   TOTEN  =       -68.59111395 eV
  energy  without entropy=      -68.59111395  energy(sigma->0) =      -68.59111395
  in kB      -3.89393    -3.89393    -4.21413    -0.00004    -0.00000    -0.00000
  external pressure =       -4.00 kB  Pullay stress =        0.00 kB
 VOLUME and BASIS-vectors are now :
 -----------------------------------------------------------------------------
  energy-cutoff  :      600.00
  volume of cell :      106.06
      direct lattice vectors                 reciprocal lattice vectors
    -5.078864003  0.000000000 -0.000000000    -0.196894424 -0.113677048  0.140412973
     2.539432001 -4.398425249 -0.000000000    -0.000000000 -0.227354097  0.070206487
     2.539432001  1.466141750  4.747899358    -0.000000000 -0.000000000  0.210619460
  length of vectors
     5.078864003  5.078864003  5.580397372     0.267218428  0.237947129  0.210619460

VASP's OUTCAR for K2GeF6 (P6_3mc), relaxed in r2SCAN+D3(BJ)
  FREE ENERGIE OF THE ION-ELECTRON SYSTEM (eV)
  ---------------------------------------------------
  free  energy   TOTEN  =      -153.82636722 eV
  energy  without entropy=     -153.82636722  energy(sigma->0) =     -153.82636722
 Edisp (eV)   -1.08681
  in kB      -2.13853    -2.13853    -2.19349     0.00000     0.00000     0.00000
  external pressure =       -2.16 kB  Pullay stress =        0.00 kB
 VOLUME and BASIS-vectors are now :
 -----------------------------------------------------------------------------
  energy-cutoff  :      600.00
  volume of cell :      253.34
      direct lattice vectors                 reciprocal lattice vectors
     5.650420366 -0.000000000  0.000000000     0.176977983  0.102178286  0.000000000
    -2.825210183  4.893407579  0.000000000     0.000000000  0.204356572  0.000000000
     0.000000000  0.000000000  9.162364200     0.000000000  0.000000000  0.109142136
  length of vectors
     5.650420366  5.650420366  9.162364200     0.204356572  0.204356572  0.109142136

VASP's OUTCAR for K2GeF6 (P6_3mc), relaxed in r2SCAN+D4
  FREE ENERGIE OF THE ION-ELECTRON SYSTEM (eV)
  ---------------------------------------------------
  free  energy   TOTEN  =      -153.41259214 eV
  energy  without entropy=     -153.41259214  energy(sigma->0) =     -153.41259214
  Edisp (eV):   -0.66060
  in kB      -1.86315    -1.86315    -1.81755     0.00000     0.00000     0.00000
  external pressure =       -1.85 kB  Pullay stress =        0.00 kB
 VOLUME and BASIS-vectors are now :
 -----------------------------------------------------------------------------
  energy-cutoff  :      600.00
  volume of cell :      256.66
      direct lattice vectors                 reciprocal lattice vectors
     5.673574285 -0.000000000  0.000000000     0.176255734  0.101761295 -0.000000000
    -2.836787142  4.913459461  0.000000000     0.000000000  0.203522591 -0.000000000
     0.000000000  0.000000000  9.206997887    -0.000000000 -0.000000000  0.108613037
  length of vectors
     5.673574285  5.673574285  9.206997887     0.203522591  0.203522591  0.108613037

VASP's OUTCAR for K2GeF6 (P6_3mc), relaxed in r2SCAN+rVV10
  FREE ENERGIE OF THE ION-ELECTRON SYSTEM (eV)
  ---------------------------------------------------
  free  energy   TOTEN  =      -147.85637693 eV
  energy  without entropy=     -147.85637693  energy(sigma->0) =     -147.85637693
  in kB      -0.10063    -0.10063    -0.23730     0.00000     0.00000     0.00000
  external pressure =       -0.15 kB  Pullay stress =        0.00 kB
 VOLUME and BASIS-vectors are now :
 -----------------------------------------------------------------------------
  energy-cutoff  :      600.00
  volume of cell :      251.24
      direct lattice vectors                 reciprocal lattice vectors
     5.636190884 -0.000000000  0.000000000     0.177424793  0.102436252 -0.000000000
    -2.818095442  4.881084486  0.000000000     0.000000000  0.204872504 -0.000000000
     0.000000000  0.000000000  9.132389807    -0.000000000 -0.000000000  0.109500363
  length of vectors
     5.636190884  5.636190884  9.132389807     0.204872504  0.204872504  0.109500363

VASP's OUTCAR for CaF2, relaxed in r2SCAN+D3(BJ)
  FREE ENERGIE OF THE ION-ELECTRON SYSTEM (eV)
  ---------------------------------------------------
  free  energy   TOTEN  =       -31.16309182 eV
  energy  without entropy=      -31.16309182  energy(sigma->0) =      -31.16309182
 Edisp (eV)   -0.22925
  in kB      -3.09781    -3.09781    -3.09781    -0.00000    -0.00000     0.00000
  external pressure =       -3.10 kB  Pullay stress =        0.00 kB
 VOLUME and BASIS-vectors are now :
 -----------------------------------------------------------------------------
  energy-cutoff  :      600.00
  volume of cell :       39.71
      direct lattice vectors                 reciprocal lattice vectors
     0.000000000  2.707862333  2.707862333    -0.184647496  0.184647496  0.184647496
     2.707862333  0.000000000  2.707862333     0.184647496 -0.184647496  0.184647496
     2.707862333  2.707862333  0.000000000     0.184647496  0.184647496 -0.184647496
  length of vectors
     3.829495636  3.829495636  3.829495636     0.319818845  0.319818845  0.319818845

VASP's OUTCAR for CaF2, relaxed in r2SCAN+D4
  FREE ENERGIE OF THE ION-ELECTRON SYSTEM (eV)
  ---------------------------------------------------
  free  energy   TOTEN  =       -31.05876487 eV
  energy  without entropy=      -31.05876487  energy(sigma->0) =      -31.05876487
  Edisp (eV):   -0.12406
  in kB      -2.85557    -2.85557    -2.85557    -0.00000     0.00000    -0.00000
  external pressure =       -2.86 kB  Pullay stress =        0.00 kB
 VOLUME and BASIS-vectors are now :
 -----------------------------------------------------------------------------
  energy-cutoff  :      600.00
  volume of cell :       39.89
      direct lattice vectors                 reciprocal lattice vectors
     0.000000000  2.711936763  2.711936763    -0.184370081  0.184370081  0.184370081
     2.711936763  0.000000000  2.711936763     0.184370081 -0.184370081  0.184370081
     2.711936763  2.711936763  0.000000000     0.184370081  0.184370081 -0.184370081
  length of vectors
     3.835257751  3.835257751  3.835257751     0.319338347  0.319338347  0.319338347

VASP's OUTCAR for CaF2, relaxed in r2SCAN+rVV10
  FREE ENERGIE OF THE ION-ELECTRON SYSTEM (eV)
  ---------------------------------------------------
  free  energy   TOTEN  =       -30.17702832 eV
  energy  without entropy=      -30.17702832  energy(sigma->0) =      -30.17702832
  in kB      -3.34012    -3.34012    -3.34012     0.00000    -0.00000     0.00000
  external pressure =       -3.34 kB  Pullay stress =        0.00 kB
 VOLUME and BASIS-vectors are now :
 -----------------------------------------------------------------------------
  energy-cutoff  :      600.00
  volume of cell :       39.66
      direct lattice vectors                 reciprocal lattice vectors
    -0.000000000  2.706726128  2.706726128    -0.184725006  0.184725006  0.184725006
     2.706726128 -0.000000000  2.706726128     0.184725006 -0.184725006  0.184725006
     2.706726128  2.706726128 -0.000000000     0.184725006  0.184725006 -0.184725006
  length of vectors
     3.827888800  3.827888800  3.827888800     0.319953096  0.319953096  0.319953096

VASP's OUTCAR for GeF4 gas, relaxed in r2SCAN+D3(BJ)
  FREE ENERGIE OF THE ION-ELECTRON SYSTEM (eV)
  ---------------------------------------------------
  free  energy   TOTEN  =       -38.51884555 eV
  energy  without entropy=      -38.51884555  energy(sigma->0) =      -38.51884555
 Edisp (eV)   -0.01618
  in kB      -0.06859    -0.03717    -0.09575    -0.00341     0.00334    -0.00430
  external pressure =       -0.07 kB  Pullay stress =        0.00 kB
 VOLUME and BASIS-vectors are now :
 -----------------------------------------------------------------------------
  energy-cutoff  :      600.00
  volume of cell :     2654.91
      direct lattice vectors                 reciprocal lattice vectors
    13.476560000  0.000000000  0.000000000     0.074202912 -0.000000000 -0.000000000
     0.000000000 13.906060000  0.000000000     0.000000000  0.071911095 -0.000000000
     0.000000000  0.000000000 14.166630000     0.000000000  0.000000000  0.070588418
  length of vectors
    13.476560000 13.906060000 14.166630000     0.074202912  0.071911095  0.070588418

VASP's OUTCAR for GeF4 gas, relaxed in r2SCAN+D4
  FREE ENERGIE OF THE ION-ELECTRON SYSTEM (eV)
  ---------------------------------------------------
  free  energy   TOTEN  =       -38.52236905 eV
  energy  without entropy=      -38.52236905  energy(sigma->0) =      -38.52236905
  Edisp (eV):   -0.01971
  in kB      -0.06877    -0.03738    -0.09594    -0.00341     0.00331    -0.00428
  external pressure =       -0.07 kB  Pullay stress =        0.00 kB
 VOLUME and BASIS-vectors are now :
 -----------------------------------------------------------------------------
  energy-cutoff  :      600.00
  volume of cell :     2654.91
      direct lattice vectors                 reciprocal lattice vectors
    13.476560000  0.000000000  0.000000000     0.074202912 -0.000000000 -0.000000000
     0.000000000 13.906060000  0.000000000     0.000000000  0.071911095 -0.000000000
     0.000000000  0.000000000 14.166630000     0.000000000  0.000000000  0.070588418
  length of vectors
    13.476560000 13.906060000 14.166630000     0.074202912  0.071911095  0.070588418

VASP's OUTCAR for GeF4 gas, relaxed in r2SCAN+rVV10
  FREE ENERGIE OF THE ION-ELECTRON SYSTEM (eV)
  ---------------------------------------------------
  free  energy   TOTEN  =       -36.74287419 eV
  energy  without entropy=      -36.74287419  energy(sigma->0) =      -36.74287419
  in kB      -0.07026    -0.03882    -0.09405    -0.00342     0.00085     0.00060
  external pressure =       -0.07 kB  Pullay stress =        0.00 kB
 VOLUME and BASIS-vectors are now :
 -----------------------------------------------------------------------------
  energy-cutoff  :      600.00
  volume of cell :     2654.91
      direct lattice vectors                 reciprocal lattice vectors
    13.476560000  0.000000000  0.000000000     0.074202912 -0.000000000 -0.000000000
     0.000000000 13.906060000  0.000000000     0.000000000  0.071911095 -0.000000000
     0.000000000  0.000000000 14.166630000     0.000000000  0.000000000  0.070588418
  length of vectors
    13.476560000 13.906060000 14.166630000     0.074202912  0.071911095  0.070588418
